# Phonons of KBO2 in DFT: K3CrB2O6

Calculated with VASP (r²SCAN+rVV10) and phonopy.

## The displacements

| Run | Atom | Displacement (Å) | Energy above the undisplaced cell (meV) | Restoring force over displacement (eV/Å²) | Electronic steps |
| --- | --- | --- | --- | --- | --- |
| 1 | B 1 | −0.0106 0.0061 0.0158 | 7.53 | 32.030 | 9 |
| 2 | B 1 | 0.0106 0.0061 0.0158 | 6.04 | 24.694 | 9 |
| 3 | O 25 | 0.0106 0.0061 0.0158 | 4.00 | 14.483 | 9 |
| 4 | O 25 | 0.0000 −0.0123 0.0158 | 5.12 | 20.094 | 9 |
| 5 | O 49 | 0.0106 0.0061 0.0158 | 4.65 | 18.056 | 9 |
| 6 | O 49 | 0.0000 −0.0123 0.0158 | 2.33 | 6.194 | 10 |
| 7 | K 73 | −0.0106 0.0061 0.0158 | 1.65 | 2.844 | 10 |
| 8 | K 73 | 0.0106 0.0061 0.0158 | 1.97 | 4.290 | 9 |
| 9 | B 1 | 0.0106 −0.0061 −0.0158 | 7.47 | 31.975 | 10 |
| 10 | O 25 | −0.0106 −0.0061 −0.0158 | 3.99 | 14.537 | 9 |
| 11 | O 49 | −0.0106 −0.0061 −0.0158 | 4.74 | 17.902 | 10 |
| 12 | K 73 | 0.0106 −0.0061 −0.0158 | 1.70 | 2.903 | 10 |
| 13 | B 1 | −0.0106 −0.0061 −0.0158 | 6.03 | 24.680 | 10 |
| 14 | O 25 | 0.0000 0.0123 −0.0158 | 5.11 | 20.063 | 10 |
| 15 | O 49 | 0.0000 0.0123 −0.0158 | 2.34 | 6.190 | 10 |
| 16 | K 73 | −0.0106 −0.0061 −0.0158 | 1.93 | 4.212 | 10 |

## The run that the report quotes

```
DAV:   4    -0.887866501558E+03   -0.46072E-02   -0.25346E-02  1208   0.616E-01    0.587E-01
DAV:   5    -0.887866441180E+03    0.60378E-04   -0.14007E-02  1120   0.322E-01    0.460E-01
DAV:   6    -0.887867459237E+03   -0.10181E-02   -0.74817E-03  1320   0.261E-01    0.220E-01
DAV:   7    -0.887866625798E+03    0.83344E-03   -0.28618E-03  1072   0.193E-01    0.105E-01
DAV:   8    -0.887866669071E+03   -0.43273E-04   -0.54661E-04  1176   0.511E-02    0.262E-02
DAV:   9    -0.887866668502E+03    0.56861E-06   -0.30544E-05   920   0.168E-02    0.139E-02
DAV:  10    -0.887866667438E+03    0.10639E-05   -0.22282E-06   616   0.844E-03
   1 F= -.88786667E+03 E0= -.88786667E+03  d E =-.115594E-27
```

```
  FREE ENERGIE OF THE ION-ELECTRON SYSTEM (eV)
  ---------------------------------------------------
  free  energy   TOTEN  =      -887.86666744 eV

  energy  without entropy=     -887.86666744  energy(sigma->0) =     -887.86666744
 POSITION                                       TOTAL-FORCE (eV/Angst)
 -----------------------------------------------------------------------------------
     -5.63226      2.41826     11.21853         0.062197      0.174057     -0.080824
      0.72186     -1.25029      8.85674         0.002958     -0.006356      0.000492
      0.72186     -1.25029     15.94213         0.001380     -0.004270     -0.000034
      0.72186     -1.25029     23.02752         0.000725     -0.002697      0.000048
     -0.72186      1.25029     19.48483        -0.002542     -0.001820      0.000028
      5.63226     -2.41826     17.12303         0.003372      0.003395      0.001644
     -0.72186      1.25029      5.31405        -0.003614      0.007043     -0.000649
     -0.72186      1.25029     12.39944         0.000566      0.000639     -0.000005
     -0.72186      6.08681     17.12303         0.001218      0.002317     -0.000617
     -0.72186     -1.25030      5.31404        -0.005719     -0.001332      0.001681
     -0.72186     -1.25030     12.39943         0.000084     -0.006549      0.000063
     -0.72186     -1.25030     19.48483        -0.003024     -0.004074      0.000017
      1.44371     -0.00000      5.31404         0.001585      0.005126      0.004569
      1.44371     -0.00000     12.39943         0.001689     -0.002178      0.000048
      1.44371     -0.00000     19.48482         0.004024     -0.002168      0.000043
     -4.91041     -3.66856     17.12303         0.004228      0.005183      0.004666
      0.72186      1.25030     23.02752        -0.000498     -0.001615      0.000464
      0.72186     -6.08681     11.21854        -0.067855      0.193290     -0.077313
      0.72186      1.25030      8.85674         0.001703      0.001993      0.000016
      0.72186      1.25030     15.94213         0.001010      0.000440     -0.000070
     -1.44371      0.00000     15.94213        -0.002892     -0.001878      0.000140
     -1.44371      0.00000     23.02752        -0.006102     -0.001255      0.000029
      4.91041      3.66856     11.21854        -0.003012      0.040492     -0.001327
     -1.44371      0.00000      8.85674         0.000326     -0.001255      0.000036
     -4.97274      3.68082     11.20274         0.008749     -0.576883      0.060022
      1.38138     -0.00000      8.85674         0.000640      0.000978     -0.001069
      1.38138     -0.00000     15.94213         0.000463      0.000705     -0.001041
      1.38138     -0.00000     23.02752         0.000231      0.000918     -0.001082
     -0.69069     -1.19632     23.02752         0.000017      0.000210     -0.000886
      5.66343      2.47224     11.21854         0.049647     -0.000948      0.024625
     -0.69069     -1.19632      8.85674        -0.003132      0.002483     -0.001648
     -0.69069     -1.19632     15.94213        -0.001333      0.001354     -0.001056
      0.69069     -1.19631      5.31404         0.000831     -0.002116     -0.003010
      0.69069     -1.19631     12.39943        -0.000982      0.001673      0.001074
      0.69069     -1.19631     19.48482         0.000125      0.000222      0.000889
      0.69069      6.14080     17.12303        -0.003194     -0.004657      0.000665
     -0.69069      1.19631     15.94213         0.001336      0.002009     -0.000860
     -0.69069      1.19631     23.02752         0.003049      0.003096     -0.001440
     -0.69069     -6.14080     11.21854        -0.049423     -0.001019      0.025590
     -0.69069      1.19631      8.85674        -0.000062      0.000839     -0.000686
     -1.38138      0.00000     19.48483         0.001326      0.003741      0.000694
      4.97274     -3.66855     17.12303        -0.001651     -0.001923      0.000776
     -1.38138      0.00000      5.31405         0.000779     -0.001955      0.000753
     -1.38138      0.00000     12.39944        -0.002165      0.003724      0.000677
     -5.66343     -2.47224     17.12303        -0.000919     -0.001504     -0.002849
      0.69069      1.19632      5.31404         0.003162     -0.004055      0.000861
      0.69069      1.19632     12.39943        -0.000077      0.000879      0.001079
      0.69069      1.19632     19.48483         0.000989      0.002293      0.001274
     -2.75533     -0.00000     15.94213         0.004387      0.001484     -0.001976
      3.59880     -3.66856     13.58033         0.007403      0.000368      0.001724
      3.59880      3.66856     11.21854         0.004504     -0.009057     -0.000867
     -2.75533      0.00000      8.85674         0.001374      0.000383      0.001729
     -4.97646     -1.28237     13.58033        -0.001445      0.000064     -0.002125
      1.37766     -4.95093     11.21854        -0.006231      0.090960      0.026052
      1.37766      2.38618      8.85674        -0.002000     -0.004151      0.000398
      1.37766      2.38618     15.94213        -0.002118     -0.002648      0.000929
     -4.97646      1.28237     11.21854         0.001697      0.096748      0.024746
      1.37766     -2.38618      8.85674        -0.002909      0.007594     -0.002158
      1.37766     -2.38618     15.94213        -0.002169      0.004919      0.000902
      1.37766      4.95093     13.58033        -0.002286      0.003401      0.000303
     -3.59880      3.66856     14.76123        -0.005263     -0.002218     -0.003461
      2.75533      0.00000     12.39943        -0.002795      0.001517     -0.000201
      2.75533     -0.00000     19.48483        -0.005921      0.001472     -0.000189
     -3.59880     -3.66856     17.12303        -0.003573     -0.002254     -0.003478
     -1.37766      4.95093     17.12303         0.001458      0.001156      0.001094
      4.97646      1.28237     14.76123         0.003745      0.004348     -0.001853
     -1.37766     -2.38618     12.39943         0.000589      0.007159      0.000218
     -1.37766     -2.38618     19.48483         0.004818      0.003991      0.000048
     -1.37766      2.38618     19.48483         0.003743     -0.000388      0.000303
      4.97646     -1.28237     17.12303         0.000547     -0.003247     -0.001764
     -1.37766     -4.95093     14.76123         0.002852     -0.006459      0.001125
     -1.37766      2.38618     12.39943        -0.000480     -0.003553      0.000074
     -2.78988     -2.50489     21.84662        -0.005439      0.005572     -0.004587
      3.56424      1.16367     10.03763        -0.004595      0.000565     -0.001382
      3.56424      1.16367     17.12303        -0.001809      0.000118      0.000003
     -2.78988     -2.50489     14.76123        -0.002010      0.000315      0.000307
     -2.78988      2.50490     17.12303        -0.000055     -0.003279      0.000251
      3.56424     -1.16366     14.76123        -0.000254     -0.003521     -0.000042
      3.56424     -1.16366     21.84662         0.002472     -0.003087     -0.001426
     -2.78988      2.50490     10.03764         0.003293      0.001917     -0.004628
     -0.77436      3.66856     14.76123         0.002610      0.002004     -0.000583
     -0.77436      3.66856     21.84662        -0.001641     -0.002032      0.001931
     -0.77436     -3.66855     10.03764         0.005754     -0.002077      0.001972
     -0.77436     -3.66855     17.12303         0.001506      0.002004     -0.000588
     -3.56424     -1.16367     18.30393        -0.001927     -0.004772      0.006171
      2.78988      2.50489      6.49494         0.002278      0.000071      0.000020
      2.78988      2.50489     13.58034         0.001572     -0.000629      0.000609
     -3.56424     -1.16367     11.21854         0.005308     -0.005622      0.000492
     -3.56424      1.16366     13.58033         0.003922     -0.001043      0.006119
      2.78988     -2.50490     11.21854        -0.003268     -0.002050      0.000541
      2.78988     -2.50490     18.30393         0.000542      0.002957      0.000664
     -3.56424      1.16366      6.49494        -0.000201      0.003688      0.000087
      0.77436     -3.66856      6.49494        -0.002087     -0.002949      0.002846
      0.77436     -3.66856     13.58033        -0.001491     -0.002751     -0.003514
      0.77436      3.66855     11.21853        -0.002039     -0.000908      0.000175
      0.77436      3.66855     18.30392        -0.002586     -0.002674     -0.003508
 -----------------------------------------------------------------------------------
    total drift:                                0.000186      0.000452      0.000309
```

## Frequencies at the wave vectors that the supercell holds, in THz

(−0.250, 0.250, 0.250): 2.12 2.12 2.41 2.41 2.51 2.64 2.88 3.34 3.34 3.44 3.44 3.44 3.69 3.69 3.98 3.98 4.16 4.29 4.29 4.74 4.87 4.94 4.94 5.26 5.29 5.29 5.55 5.83 5.83 6.07 6.13 6.13 6.43 6.43 6.52 7.46 11.37 11.37 11.65 11.65 14.23 14.23 14.25 14.25 18.17 18.25 18.27 18.43 20.92 20.92 21.29 21.29 21.71 22.63 23.13 23.16 28.55 28.55 28.65 28.65 31.80 31.80 35.70 35.70 36.95 36.95 42.40 42.40 43.78 43.78 45.41 46.06

(0.500, 0.500, 0.500): 2.45 2.45 2.45 2.45 2.57 2.57 2.78 2.78 3.33 3.33 3.33 3.33 3.97 3.97 4.12 4.12 4.12 4.12 5.03 5.03 5.03 5.03 5.19 5.19 5.19 5.19 5.52 5.52 5.85 5.85 6.29 6.29 6.29 6.29 6.76 6.76 11.47 11.47 11.47 11.47 14.28 14.28 14.28 14.28 18.25 18.25 18.32 18.32 21.12 21.12 21.12 21.12 22.20 22.20 23.14 23.14 28.57 28.57 28.57 28.57 31.80 31.80 36.43 36.43 36.43 36.43 43.12 43.12 43.12 43.12 45.57 45.57

Further known sources of error: the phonons' missing dipole–dipole term.
